# A pull to the peak of the stress for S2: Si3Ge3C10Se2S2N20F20

Its self-consistent runs, the preliminary ones and those for corrections included. Energies and band edges depend on the cutoff and k-points, and different programs and functionals share no zero. A gap that is reported also takes in k-points off these meshes
| Program | Functional | Cutoff (eV) | Cell | Å³/atom | k-points | Energy (eV) | Band edges on its mesh (eV) | Pressure (GPa) | Largest force (eV/Å) |
| --- | --- | --- | --- | --- | --- | --- | --- | --- | --- |
| Our DFT code | r2scan+rvv10 | 500 | Ge3Si3C10N20Se2S2F20 | 17.004 | 13 | −53987.59940 | 1.9229 2.5015 | −0.001 | 0.0016 |
| Our DFT code | r2scan+rvv10 | 500 | Ge3Si3C10N20Se2S2F20 | 17.003 | 21 | −53987.60011 | 1.9244 2.5027 | 0.000 | 0.0042 |
| Our DFT code | r2scan+rvv10 | 500 | Ge3Si3C10N20Se2S2F20 | 17.077 | 20 | −53987.59216 | 1.9111 2.4670 | 0.026 | 0.0015 |
| Our DFT code | r2scan+rvv10 | 500 | Ge3Si3C10N20Se2S2F20 | 17.248 | 20 | −53987.58499 | 1.7817 2.3938 | −0.190 | 0.0008 |
| Our DFT code | r2scan+rvv10 | 500 | Ge3Si3C10N20Se2S2F20 | 17.248 | 20 | −53987.59037 | 1.8225 2.3973 | −0.066 | 0.0020 |
| Our DFT code | r2scan+rvv10 | 500 | Ge3Si3C10N20Se2S2F20 | 17.076 | 20 | −53987.59179 | 1.8770 2.4683 | −0.068 | 0.0021 |
| Our DFT code | r2scan+rvv10 | 500 | Ge3Si3C10N20Se2S2F20 | 17.076 | 20 | −53987.59036 | 1.9154 2.4693 | 0.033 | 0.0016 |
| Our DFT code | r2scan+rvv10 | 500 | Ge3Si3C10N20Se2S2F20 | 17.076 | 20 | −53987.59224 | 1.9120 2.4622 | 0.022 | 0.0005 |
| Our DFT code | r2scan+rvv10 | 500 | Ge3Si3C10N20Se2S2F20 | 17.047 | 20 | −53987.59416 | 1.9062 2.4757 | −0.017 | 0.0005 |
| Our DFT code | r2scan+rvv10 | 500 | Ge3Si3C10N20Se2S2F20 | 17.160 | 20 | −53987.58417 | 1.8665 2.4002 | −0.037 | 0.0011 |
| Our DFT code | r2scan+rvv10 | 500 | Ge3Si3C10N20Se2S2F20 | 16.913 | 20 | −53987.59843 | 1.9691 2.4976 | −0.012 | 0.0007 |
| Our DFT code | r2scan+rvv10 | 500 | Ge3Si3C10N20Se2S2F20 | 16.903 | 20 | −53987.60221 | 1.9720 2.4999 | −0.007 | 0.0022 |
| Our DFT code | r2scan+rvv10 | 500 | Ge3Si3C10N20Se2S2F20 | 16.858 | 20 | −53987.60211 | 1.9920 2.5128 | 0.006 | 0.0025 |
| Our DFT code | r2scan+rvv10 | 500 | Ge3Si3C10N20Se2S2F20 | 16.882 | 20 | −53987.60247 | 1.9828 2.5062 | 0.006 | 0.0008 |
| Our DFT code | r2scan+rvv10 | 500 | Ge3Si3C10N20Se2S2F20 | 17.088 | 20 | −53987.58996 | 1.8941 2.4494 | −0.030 | 0.0011 |
| Our DFT code | r2scan+rvv10 | 500 | Ge3Si3C10N20Se2S2F20 | 17.065 | 20 | −53987.59012 | 1.9022 2.4576 | −0.023 | 0.0021 |
| Our DFT code | r2scan+rvv10 | 500 | Ge3Si3C10N20Se2S2F20 | 17.026 | 20 | −53987.59051 | 1.9150 2.4706 | −0.015 | 0.0013 |
| Our DFT code | r2scan+rvv10 | 500 | Ge3Si3C10N20Se2S2F20 | 16.943 | 20 | −53987.60410 | 1.9323 2.4971 | −0.010 | 0.0006 |
| Our DFT code | r2scan+rvv10 | 500 | Ge3Si3C10N20Se2S2F20 | 16.719 | 20 | −53987.58788 | 2.0383 2.5713 | 0.028 | 0.0010 |
| Our DFT code | r2scan+rvv10 | 500 | Ge3Si3C10N20Se2S2F20 | 16.784 | 20 | −53987.61303 | 2.0026 2.5532 | 0.019 | 0.0013 |
| Our DFT code | r2scan+rvv10 | 500 | Ge3Si3C10N20Se2S2F20 | 16.810 | 20 | −53987.61366 | 1.9967 2.5396 | 0.025 | 0.0026 |
| Our DFT code | r2scan+rvv10 | 500 | Ge3Si3C10N20Se2S2F20 | 16.805 | 20 | −53987.61403 | 1.9974 2.5431 | 0.022 | 0.0017 |
| Our DFT code | r2scan+rvv10 | 500 | Ge3Si3C10N20Se2S2F20 | 17.025 | 20 | −53987.59528 | 1.9120 2.4886 | −0.008 | 0.0003 |
| Our DFT code | r2scan+rvv10 | 500 | Ge3Si3C10N20Se2S2F20 | 17.068 | 20 | −53987.59226 | 1.9004 2.4621 | −0.024 | 0.0018 |
